# A search for the first reaction for S1: K4CrIr2O8

Its self-consistent runs, the preliminary ones and those for corrections included. Energies and band edges depend on the cutoff and k-points, and different programs and functionals share no zero
| Program | Functional | Cutoff (eV) | Cell | Å³/atom | k-points | Energy (eV) | Pressure (GPa) | Largest force (eV/Å) |
| --- | --- | --- | --- | --- | --- | --- | --- | --- |
| VASP | r2scan+rvv10 (spin) | 500 | K8Cr4O16 | 16.925 | 6 | −284.39742 |  | 0.3040 |
| VASP | r2scan+rvv10 | 600 | K8Cr4O16 | 15.991 | 5 | −284.65547 | 0.025 | 0.0145 |
| VASP | r2scan+rvv10 | 600 | K8Cr4O16 | 15.991 | 16 | −284.65645 | −0.056 | 0.0129 |
| VASP | r2scan+rvv10 (spin) | 500 | K3Ir1O4 | 17.762 | 9 | −111.51747 |  | 0.1049 |
| VASP | r2scan+rvv10 (spin) | 600 | K3Ir1O4 | 17.081 | 9 | −111.55296 | −0.027 | 0.0016 |
| VASP | r2scan+rvv10 (spin) | 600 | K3Ir1O4 | 17.081 | 30 | −111.55493 | −0.023 | 0.0044 |
| VASP | r2scan+rvv10 | 500 | K3Ir1O4 | 17.081 | 13 | −110.87739 |  | 0.0024 |
| VASP | r2scan+rvv10 (spin) | 500 | K3Ir1O4 | 17.081 | 13 | −111.54655 |  | 0.0046 |
| VASP | r2scan+rvv10 (spin) | 500 | K6Ir2O8 | 17.081 | 10 | −223.08209 |  | 0.0076 |
| VASP | r2scan+rvv10 (spin) | 500 | K6Ir2O8 | 17.081 | 12 | −223.08597 |  | 0.0057 |
| VASP | r2scan+rvv10 (spin) | 600 | K3Ir1O4 | 17.081 | 27 | −111.55494 | −0.024 | 0.0047 |
| VASP | r2scan+rvv10 (spin) | 500 | K12Ir12O36 | 14.113 | 4 | −1012.69524 |  | 0.1643 |
| VASP | r2scan+rvv10 | 600 | K12Ir12O36 | 13.895 | 4 | −1012.74924 | 0.063 | 0.0134 |
| VASP | r2scan+rvv10 (spin) | 500 | K12Ir12O36 | 13.895 | 4 | −1012.67920 |  | 0.0216 |
| VASP | r2scan+rvv10 | 500 | K12Ir12O36 | 13.895 | 4 | −1012.67104 |  | 0.0244 |
| VASP | r2scan+rvv10 (spin) | 500 | K12Ir12O36 | 13.895 | 4 | −1012.76853 |  | 0.0972 |
| VASP | r2scan+rvv10 (spin) | 500 | K12Ir12O36 | 13.895 | 6 | −1012.66941 |  | 0.0261 |
| VASP | r2scan+rvv10 (spin) | 600 | K12Ir12O36 | 13.895 | 8 | −1012.74158 | 0.069 | 0.0204 |
| VASP | r2scan+rvv10 (spin) | 600 | K12Ir12O36 | 13.895 | 8 | −1012.83064 | 0.308 | 0.1227 |
| VASP | r2scan+rvv10 | 600 | O1H2 | 650.000 | 1 | −15.06425 | −0.002 | 0.0013 |
| VASP | r2scan+rvv10 | 600 | O1H2 | 650.000 | 1 | −15.06426 | −0.002 | 0.0012 |
| VASP | r2scan+rvv10 (spin) | 500 | H24O12 | 7.553 | 6 | −189.25167 |  | 0.1471 |
| VASP | r2scan+rvv10 | 600 | H24O12 | 7.623 | 6 | −189.36404 | 0.038 | 0.0119 |
| VASP | r2scan+rvv10 | 600 | H24O12 | 7.623 | 16 | −189.36406 | −0.232 | 0.0119 |
| VASP | r2scan+rvv10 (spin) | 500 | H24O12 | 7.799 | 6 | −189.14530 |  | 0.1302 |
| VASP | r2scan+rvv10 | 600 | H24O12 | 7.701 | 6 | −189.29033 | 0.054 | 0.0072 |
| VASP | r2scan+rvv10 | 600 | H24O12 | 7.701 | 18 | −189.29000 | −0.189 | 0.0077 |
| VASP | r2scan+rvv10 (spin) | 500 | H8O4 | 6.227 | 12 | −63.04217 |  | 0.1829 |
| VASP | r2scan+rvv10 | 600 | H8O4 | 6.065 | 12 | −63.09342 | 0.128 | 0.0228 |
| VASP | r2scan+rvv10 | 600 | H8O4 | 6.065 | 40 | −63.09322 | −0.156 | 0.0229 |
| VASP | r2scan+rvv10 (spin) | 500 | Ir2O4 | 10.664 | 15 | −134.28902 |  | 0.1176 |
| VASP | r2scan+rvv10 | 600 | Ir2O4 | 10.547 | 24 | −134.25756 | −0.001 | 0.0048 |
| VASP | r2scan+rvv10 (spin) | 500 | Ir2O4 | 10.547 | 30 | −134.26945 |  | 0.0255 |
| VASP | r2scan+rvv10 | 500 | Ir2O4 | 10.547 | 30 | −134.26822 |  | 0.0537 |
| VASP | r2scan+rvv10 (spin) | 500 | Ir2O4 | 10.547 | 30 | −134.26822 |  | 0.0532 |
| VASP | r2scan+rvv10 (spin) | 500 | Ir4O8 | 10.547 | 33 | −268.55210 |  | 0.0338 |
| VASP | r2scan+rvv10 | 500 | Ir2O4 | 10.547 | 33 | −134.27674 |  | 0.0377 |
| VASP | r2scan+rvv10 (spin) | 600 | Ir2O4 | 10.547 | 84 | −134.27551 | −0.058 | 0.0197 |
| VASP | r2scan+rvv10 (spin) | 600 | Ir2O4 | 10.547 | 84 | −134.27551 | −0.063 | 0.0197 |
| VASP | r2scan+rvv10 (spin) | 500 | K4H4O4 | 13.625 | 14 | −87.06280 |  | 0.1967 |
| VASP | r2scan+rvv10 | 600 | K4H4O4 | 13.232 | 10 | −87.10691 | −0.038 | 0.0174 |
| VASP | r2scan+rvv10 | 600 | K4H4O4 | 13.232 | 39 | −87.10713 | −0.139 | 0.0164 |
| VASP | r2scan+rvv10 (spin) | 500 | K8Ir12O28 | 12.794 | 6 | −915.02301 |  | 0.5199 |
| VASP | r2scan+rvv10 (spin) | 600 | K8Ir12O28 | 12.692 | 9 | −915.14357 | 0.025 | 0.0119 |
| VASP | r2scan+rvv10 | 500 | K8Ir12O28 | 12.692 | 12 | −914.27626 |  | 0.6320 |
| VASP | r2scan+rvv10 (spin) | 500 | K8Ir12O28 | 12.692 | 12 | −915.11207 |  | 0.0420 |
| VASP | r2scan+rvv10 (spin) | 500 | K8Ir12O28 | 12.692 | 12 | −915.04324 |  | 0.1014 |
| VASP | r2scan+rvv10 (spin) | 500 | K8Ir12O28 | 12.692 | 12 | −914.95336 |  | 0.3304 |
| VASP | r2scan+rvv10 (spin) | 500 | K8Ir12O28 | 12.692 | 12 | −915.11206 |  | 0.0428 |
| VASP | r2scan+rvv10 (spin) | 500 | K8Ir12O28 | 12.692 | 12 | −914.91137 |  | 0.3328 |
| VASP | r2scan+rvv10 (spin) | 500 | K8Ir12O28 | 12.692 | 12 | −915.09984 |  | 0.0297 |
| VASP | r2scan+rvv10 (spin) | 500 | K8Ir12O28 | 12.692 | 12 | −914.96131 |  | 0.3433 |
| VASP | r2scan+rvv10 (spin) | 600 | K8Ir12O28 | 12.692 | 24 | −915.13718 | 0.000 | 0.0280 |
